# Excerpts of the magnetic runs: Sm4Au3Br11 (part 2 of 2)

These runs are our DFT code's, and start from VASP's structure. Unless another functional is named they are based on r²SCAN, with a Hubbard U where the polymorph has one.

The nominal charges in Sm4Au3Br11 are Sm +2, Au +1 and Br -1.

The primitive cell to which the supercells and wavevectors below refer, and its spins, polymorph S18
a =   7.6672   0.0528  -0.0432  (Å; length 7.668)
b =  -0.0789   8.1810   0.0181  (Å; length 8.181)
c =  -1.2919  -0.0482  17.2037  (Å; length 17.252)
element  fractional position   moment (μB)
Sm       0.6461 0.1267 0.8879  +5.29
Sm       0.3554 0.8730 0.1109  +5.30
Sm       0.3458 0.3747 0.1057  +5.24
Sm       0.6540 0.6255 0.8934  +5.24
Sm       0.6431 0.1333 0.3542  +5.43
Sm       0.3567 0.8673 0.6458  +5.43
Sm       0.6015 0.6341 0.3817  +5.54
Sm       0.3988 0.3666 0.6184  +5.54




No Monte Carlo for polymorph S18, as the fit doesn't determine the couplings: it misses an order that is left out by over two fifths of the rms energy
range of the orders' energies, a spin, over k_B (K): 68.6

The lowest order after its own relaxation in r²SCAN+U+D4, polymorph S18. A supercell has its own k-mesh, so this energy doesn't compare with the primitive cell's
state         atoms  volume (Å³ an atom)  space group  E (eV)         gap (eV)  moments (μB)
lowest order  72     29.965               P-1          -413096.34681  0.0       Sm |m| 5.24 to 5.55

The calculations on polymorph S18 stopped here
The hybrid's relaxation didn't end.

Starting structure, polymorph S4, from a relaxation in r²SCAN+rVV10 that didn't meet its tolerances
atoms  volume (Å³ an atom)
36     30.705

Our DFT code, linear response in r²SCAN+U, polymorph S4, in a first state, with U in = Sm 4.0 eV, cell repeated 1×1×1
Crystal: 36 atoms, lattice volume = 1105.397 Å³
The response gave no U.

Our DFT code, linear response in r²SCAN+U, polymorph S4, in the lowest state of an earlier search, with U in = Sm 4.0 eV, cell repeated 1×1×1
Crystal: 36 atoms, lattice volume = 1105.397 Å³
The response gave no U.

Mean energy of the shell's filled levels (eV), polymorph S4, and the U at which r²SCAN+U meets HSE06: U in + (HSE06 − at U in) / (at U in + 1 − at U in)
element  measured from                       HSE06   at U in  at U in + 1  U (eV)
Sm       the mean of the filled Br p levels  -0.008  -0.511   -1.006       2.99

Our DFT code, linear response in r²SCAN+U, polymorph S4, in the lowest state of the search below, with U in = Sm 2.99 eV, cell repeated 1×1×1
Crystal: 36 atoms, lattice volume = 1105.397 Å³
The response gave no U.

Mean energy of the shell's filled levels (eV), polymorph S4, and the U at which r²SCAN+U meets HSE06: U in + (HSE06 − at U in) / (at U in + 1 − at U in)
element  measured from                       HSE06   at U in  at U in + 1  U (eV)
Sm       the mean of the filled Br p levels  -0.008  -0.004   -0.506       3.0

U by element, polymorph S4. The U used comes from the state before the last search, as the mean over that element's sites, and the last column is how far it moves when recalculated in that search's lowest state
element  U used (eV)  from              change (eV)
Sm       2.99         matched to HSE06  0.01

Occupation-matrix control in r²SCAN+U, polymorph S4, Sm with 5 electrons: 38 of 38 starts converged (its two orbital bases give 37 distinct high-spin fillings), and the lowest 10 are listed. Heights are counted from the state that the search began with, which lies below them all.
  
start                                           above lowest (eV an ion)  gap (eV)  moments (μB)
↑ x3 x(y2-z2) y(z2-x2) z(x2-y2) xyz, ↓ none     0.0015                    0.00      Sm |m| 5.32 to 5.42
↑ x3 z3 y(z2-x2) z(x2-y2) xyz, ↓ none           0.0016                    0.00      Sm |m| 5.32 to 5.42
↑ xz2 z(x2-y2) xyz x(x2-3y2) y(3x2-y2), ↓ none  0.0017                    0.00      Sm |m| 5.32 to 5.43
↑ x3 z3 x(y2-z2) y(z2-x2) xyz, ↓ none           0.0017                    0.00      Sm |m| 5.32 to 5.43
↑ z3 xz2 z(x2-y2) xyz y(3x2-y2), ↓ none         0.0019                    0.00      Sm |m| 5.32 to 5.42
↑ x3 y3 z3 y(z2-x2) xyz, ↓ none                 0.0019                    0.00      Sm |m| 5.32 to 5.42
↑ x3 y3 x(y2-z2) y(z2-x2) xyz, ↓ none           0.0022                    0.00      Sm |m| 5.32 to 5.43
↑ z3 yz2 z(x2-y2) xyz x(x2-3y2), ↓ none         0.0030                    0.00      Sm |m| 5.32 to 5.42
↑ x3 y3 z3 x(y2-z2) xyz, ↓ none                 0.0045                    0.00      Sm |m| 5.32 to 5.44
↑ x3 y3 z3 x(y2-z2) y(z2-x2), ↓ none            0.0049                    0.00      Sm |m| 5.32 to 5.44

The routes to the ground state at that U, polymorph S4. Each is named for its start, which the run is free to leave. The fillings tried have the nominal charge's count of electrons, or one within an electron of it. Where none of them beat the state that the search began with, an element's lowest filling is that state's
route                          E (eV)         gap (eV)  moments (μB)
lowest of all                  -206545.28565  0.0       Sm +5.32,+5.32,+5.33,+5.33,+5.42,+5.36,+5.36,+5.42
each element's lowest filling  -206545.28565  0.0       Sm +5.32,+5.32,+5.33,+5.33,+5.42,+5.36,+5.36,+5.42
Our code's search              -206542.75552  0.0       Sm -5.36,-5.34,-5.34,-1.19,-5.46,-5.39,+5.39,+5.43
U-ramping                      not converged            none

Unlike fillings after relaxation of the cell and atoms in r²SCAN+U+D4, polymorph S4. The spin orders are calculated on filling 2
state      atoms  volume (Å³ an atom)  space group  E (eV)         gap (eV)  moments (μB)
filling 1  36     30.915               P-1          -206549.12962  0.0       Sm +5.33,+5.33,+5.35,+5.34,+5.44,+5.38,+5.38,+5.45
filling 2  36     30.949               P-1          -206549.14147  0.0       Sm +5.34,+5.34,+5.36,+5.36,+5.45,+5.39,+5.39,+5.45

The primitive cell to which the supercells and wavevectors below refer, and its spins, polymorph S4
a =   7.6222   0.1033  -0.0086  (Å; length 7.623)
b =  -0.0050   8.4517  -0.0303  (Å; length 8.452)
c =  -3.6087  -2.1056  17.3064  (Å; length 17.804)
element  fractional position   moment (μB)
Sm       0.6717 0.6516 0.6141  +5.34
Sm       0.3285 0.3490 0.3856  +5.34
Sm       0.3245 0.8468 0.3820  +5.36
Sm       0.6757 0.1537 0.6177  +5.36
Sm       0.0278 0.4600 0.8583  +5.45
Sm       0.0826 0.9577 0.8359  +5.39
Sm       0.9178 0.0428 0.1637  +5.39
Sm       0.9724 0.5406 0.1414  +5.45

Collinear spin orders in r²SCAN+U, polymorph S4, with the occupation matrices held (which in tests changed such energies by up to about a third): the lowest 14 of 31, each against parallel spins in its own supercell (rows of the matrix on the primitive cell)
supercell    spins             above parallel (meV a primitive cell)  gap (eV)
100/010/001  uuuudddd          1.142                                  0.00
101/010/002  ddddduuduuuuuddu  5.658                                  0.00
100/010/001  udduuudd          13.152                                 0.00
100/010/001  uddudduu          14.912                                 0.00
110/020/001  ududdduuduuuuudd  20.978                                 0.00
100/010/001  uuuduudd          22.516                                 0.00
100/010/001  ududdduu          26.271                                 0.00
100/010/001  udduduuu          26.997                                 0.00
110/020/001  ududdudddududduu  27.127                                 0.00
100/010/001  udduuudu          31.909                                 0.00
100/010/001  uuudduuu          32.919                                 0.00
100/010/001  uuuuuddu          33.546                                 0.00
100/010/001  uduuduuu          34.441                                 0.01
100/010/001  uudddddd          34.517                                 0.00

The order that is called the lowest from here on, polymorph S4
uuuuuuuu in 100/010/001




The lowest order after its own relaxation in r²SCAN+U+D4, polymorph S4
state         atoms  volume (Å³ an atom)  space group  E (eV)         gap (eV)  moments (μB)
lowest order  36     30.949               P-1          -206549.14147  0.0       Sm +5.34,+5.34,+5.36,+5.36,+5.45,+5.39,+5.39,+5.45

The calculations on polymorph S4 stopped here
The hybrid's relaxation didn't end.

Starting structure, polymorph S5, from a relaxation in r²SCAN+rVV10 that didn't meet its tolerances
atoms  volume (Å³ an atom)
36     29.427

Our DFT code, linear response in r²SCAN+U, polymorph S5, in a first state, with U in = Sm 4.0 eV, cell repeated 1×1×1
Crystal: 36 atoms, lattice volume = 1059.355 Å³
The response gave no U.

Our DFT code, linear response in r²SCAN+U, polymorph S5, in the lowest state of the search below, with U in = Sm 4.0 eV, cell repeated 1×1×1
Crystal: 36 atoms, lattice volume = 1059.355 Å³
The response gave no U.

U by element, polymorph S5. The U used comes from the state before the last search, as the mean over that element's sites, and the last column is how far it moves when recalculated in that search's lowest state
element  U used (eV)  from                           change (eV)
Sm       4.0          not calculated: a trial value  no usable value

Occupation-matrix control in r²SCAN+U, polymorph S5, Sm with 5 electrons: 38 of 38 starts converged (its two orbital bases give 37 distinct high-spin fillings), and the lowest 10 are listed.
  
start                                           above lowest (eV an ion)  gap (eV)  moments (μB)
↑ x3 y3 z3 x(y2-z2) y(z2-x2), ↓ none            0.0000                    0.00      Sm |m| 5.30 to 5.45
↑ x3 y3 z3 y(z2-x2) xyz, ↓ none                 0.0012                    0.00      Sm |m| 5.30 to 5.46
↑ x3 z3 y(z2-x2) z(x2-y2) xyz, ↓ none           0.0024                    0.00      Sm |m| 5.30 to 5.46
↑ x3 y3 z3 x(y2-z2) xyz, ↓ none                 0.0030                    0.00      Sm |m| 5.30 to 5.46
↑ z3 x(y2-z2) y(z2-x2) z(x2-y2) xyz, ↓ none     0.0034                    0.00      Sm |m| 5.30 to 5.46
↑ y3 z3 x(y2-z2) z(x2-y2) xyz, ↓ none           0.0036                    0.00      Sm |m| 5.29 to 5.45
↑ x3 y3 z3 y(z2-x2) z(x2-y2), ↓ none            0.0038                    0.00      Sm |m| 5.30 to 5.44
↑ x3 z3 x(y2-z2) y(z2-x2) z(x2-y2) xyz, ↓ none  0.0039                    0.00      Sm |m| 5.30 to 5.45
↑ x3 y3 z3 x(y2-z2) z(x2-y2), ↓ none            0.0042                    0.00      Sm |m| 5.29 to 5.45
↑ xz2 z(x2-y2) xyz x(x2-3y2) y(3x2-y2), ↓ none  0.0043                    0.00      Sm |m| 5.30 to 5.46

The routes to the ground state at that U, polymorph S5. Each is named for its start, which the run is free to leave. The fillings tried have the nominal charge's count of electrons, or one within an electron of it. Where none of them beat the state that the search began with, an element's lowest filling is that state's
route                          E (eV)         gap (eV)  moments (μB)
lowest of all                  -206543.75589  0.0       Sm +5.30,+5.30,+5.30,+5.30,+5.45,-5.30,-5.30,+5.45
each element's lowest filling  -206543.72754  0.0       Sm +5.30,+5.30,+5.30,+5.30,+5.46,+5.32,+5.32,+5.46
Our code's search              -206530.80454  0.0       Sm -1.24,-1.24,+5.41,+5.41,-3.40,-0.96,-0.96,-3.40
U-ramping                      not converged            none

Unlike fillings after relaxation of the cell and atoms in r²SCAN+U+D4, polymorph S5. The spin orders are calculated on filling 2
state      atoms  volume (Å³ an atom)  space group  E (eV)         gap (eV)  moments (μB)
filling 1  36     30.294               P-1          -206547.76205  0.0       Sm +5.28,+5.28,+5.27,+5.28,+5.49,+5.34,+5.34,+5.49
filling 2  36     30.301               P1           -206547.76552  0.0       Sm +5.27,+5.28,+5.27,+5.28,+5.47,+5.36,+5.35,+5.49
filling 3  36     30.016               P1           -206543.10773  0.0       Sm +5.29,+5.34,+1.00,+5.27,+5.51,+0.99,+5.33,+5.46

The same in HSE06+D4, polymorph S5
state      E (eV)         gap (eV)  moments (μB)
filling 2  -206222.14893  0.0       Sm +5.25,+5.26,+5.24,+5.27,+5.47,+5.32,+5.31,+5.48

The primitive cell to which the supercells and wavevectors below refer, and its spins, polymorph S5
a =   7.6393  -0.0212   0.0776  (Å; length 7.640)
b =   0.0378   8.2211   0.0193  (Å; length 8.221)
c =   0.8052   1.9481  17.3814  (Å; length 17.509)
element  fractional position   moment (μB)
Sm       0.3394 0.6522 0.3952  +5.27
Sm       0.6611 0.3476 0.6052  +5.28
Sm       0.6609 0.8497 0.6088  +5.27
Sm       0.3404 0.1511 0.3910  +5.28
Sm       0.5543 0.9598 0.1394  +5.47
Sm       0.5797 0.4590 0.1530  +5.36
Sm       0.4209 0.5417 0.8465  +5.35
Sm       0.4459 0.0407 0.8612  +5.49


The order that is called the lowest from here on, polymorph S5
dddddddduuuuuuuu in 101/010/002

Heisenberg fit, E = −Σ J s·s′ over pairs of unit spins within 7.0 Å, polymorph S5: 37 orders, rms energy 18.136 meV, rms miss of an order that is left out 7.256 meV
pair   distance (Å)  pairs a cell  J (meV)         error (meV)
Sm–Sm  4.09–4.10     4             1.342           0.432
Sm–Sm  4.13–4.15     4             1.353           0.423
Sm–Sm  4.88–4.89     2             0.514           0.537
Sm–Sm  4.94–4.96     3             0.124           0.437
Sm–Sm  4.97–4.97     1             not determined
Sm–Sm  5.01–5.01     2             0.564           0.501
Sm–Sm  5.03–5.05     2             not determined
Sm–Sm  5.05–5.05     1             not determined
Sm–Sm  5.08–5.08     2             0.755           0.472
Sm–Sm  5.53–5.54     1             not determined
Sm–Sm  6.52–6.53     2             not determined
Sm–Sm  6.54–6.54     1             not determined
Sm–Sm  6.58–6.60     2             not determined
Sm–Sm  6.62–6.62     1             not determined
Sm–Sm  6.71–6.72     2             not determined

No Monte Carlo for polymorph S5, as the fit doesn't determine the couplings: it misses an order that is left out by over two fifths of the rms energy
range of the orders' energies, a spin, over k_B (K): 50.1

The lowest order after its own relaxation in r²SCAN+U+D4, polymorph S5. A supercell has its own k-mesh, so this energy doesn't compare with the primitive cell's
state         atoms  volume (Å³ an atom)  space group  E (eV)         gap (eV)  moments (μB)
lowest order  72     30.177               P1           -413095.57591  0.0       Sm |m| 5.25 to 5.46

The calculations on polymorph S5 stopped here
The hybrid's relaxation didn't end.

Starting structure, polymorph S7, from a relaxation in r²SCAN+rVV10 that didn't meet its tolerances
atoms  volume (Å³ an atom)
36     28.530

Our DFT code, linear response in r²SCAN+U, polymorph S7, in a first state, with U in = Sm 4.0 eV, cell repeated 1×1×1
Crystal: 36 atoms, lattice volume = 1027.064 Å³
The response gave no U.

Our DFT code, linear response in r²SCAN+U, polymorph S7, in the lowest state of the search below, with U in = Sm 4.0 eV, cell repeated 1×1×1
Crystal: 36 atoms, lattice volume = 1027.064 Å³
The response gave no U.

U by element, polymorph S7. The U used comes from the state before the last search, as the mean over that element's sites, and the last column is how far it moves when recalculated in that search's lowest state
element  U used (eV)  from                           change (eV)
Sm       4.0          not calculated: a trial value  no usable value

Occupation-matrix control in r²SCAN+U, polymorph S7, Sm with 5 electrons: 37 of 38 starts converged (its two orbital bases give 37 distinct high-spin fillings), and the lowest 10 are listed.
  
start                                       above lowest (eV an ion)  gap (eV)  moments (μB)
↑ y3 z3 y(z2-x2) z(x2-y2) xyz, ↓ none       0.0000                    0.00      Sm |m| 5.20 to 5.40
↑ z3 xz2 xyz x(x2-3y2) y(3x2-y2), ↓ none    0.0009                    0.00      Sm |m| 5.20 to 5.40
↑ x3 z3 x(y2-z2) y(z2-x2) z(x2-y2), ↓ none  0.0015                    0.00      Sm |m| 5.19 to 5.40
↑ x3 z3 y(z2-x2) z(x2-y2) xyz, ↓ none       0.0015                    0.00      Sm |m| 5.20 to 5.40
↑ z3 yz2 z(x2-y2) xyz x(x2-3y2), ↓ none     0.0016                    0.00      Sm |m| 5.20 to 5.40
↑ x3 y3 z3 x(y2-z2) y(z2-x2), ↓ none        0.0019                    0.00      Sm |m| 5.20 to 5.41
↑ x3 z3 x(y2-z2) y(z2-x2) xyz, ↓ none       0.0020                    0.00      Sm |m| 5.20 to 5.40
↑ z3 xz2 yz2 z(x2-y2) y(3x2-y2), ↓ none     0.0022                    0.00      Sm |m| 5.19 to 5.40
↑ y3 z3 x(y2-z2) z(x2-y2) xyz, ↓ none       0.0025                    0.00      Sm |m| 5.20 to 5.40
↑ x3 y3 z3 x(y2-z2) z(x2-y2), ↓ none        0.0026                    0.00      Sm |m| 5.20 to 5.40

The routes to the ground state at that U, polymorph S7. Each is named for its start, which the run is free to leave. The fillings tried have the nominal charge's count of electrons, or one within an electron of it. Where none of them beat the state that the search began with, an element's lowest filling is that state's
route                          E (eV)         gap (eV)  moments (μB)
lowest of all                  -206543.36319  0.0       Sm +5.20,+5.20,+5.20,+5.20,+5.40,+5.29,+5.29,+5.39
each element's lowest filling  -206540.35421  0.0       Sm -5.24,+5.24,-5.23,-5.23,+5.51,+3.03,+3.03,+5.51
Our code's search              -206543.34962  0.001     Sm +5.20,-5.20,-5.20,+5.20,-5.41,+5.30,-5.30,+5.41
U-ramping                      not converged            none

Unlike fillings after relaxation of the cell and atoms in r²SCAN+U+D4, polymorph S7. The spin orders are calculated on filling 1
state      atoms  volume (Å³ an atom)  space group  E (eV)         gap (eV)  moments (μB)
filling 1  36     30.276               P-1          -206547.8165   0.0       Sm +5.28,+5.29,+5.31,+5.32,+5.49,+5.39,+5.38,+5.48
filling 2  36     29.938               P-1          -206547.76676  0.0       Sm +5.24,+5.25,+5.28,+5.29,+5.46,+5.34,+5.34,+5.46
filling 3  36     29.662               P1           -206543.96517  0.0       Sm +5.33,+5.26,+5.28,+1.00,+5.53,+3.01,+5.33,+5.47

The primitive cell to which the supercells and wavevectors below refer, and its spins, polymorph S7
a =   7.5175  -0.0919   0.0190  (Å; length 7.518)
b =  -0.6158   8.3061  -0.0695  (Å; length 8.329)
c =  -0.9967  -1.7180  17.4829  (Å; length 17.595)
element  fractional position   moment (μB)
Sm       0.1556 0.8608 0.8967  +5.28
Sm       0.8469 0.1396 0.1027  +5.29
Sm       0.8508 0.6382 0.1124  +5.31
Sm       0.1494 0.3620 0.8875  +5.32
Sm       0.9354 0.5470 0.6387  +5.49
Sm       0.8818 0.0413 0.6555  +5.39
Sm       0.1161 0.9589 0.3451  +5.38
Sm       0.0656 0.4531 0.3602  +5.49


The order that is called the lowest from here on, polymorph S7
dddduuuuuuuudddd in 101/010/002
By total energy a primitive cell, a run in another supercell lies below it, because the two supercells' parallel starts differ by more than its lead over that run. That can come from their k-meshes, or from a parallel start trapped in a higher state, which would flatter its supercell's orders, so this order may not be the lowest.


Classical Monte Carlo on the fitted couplings, without anisotropy, polymorph S7. Those that aren't determined keep the damped fit's own values. The order parameter m is the root of the spins' share in their strongest wavevector, and the other columns are the largest cell's. χ is from the net moment's mean square with nothing subtracted, so in a cell with a net moment it grows with the cell
T (K)  m, 384 spins  m, 1536 spins  m, 3200 spins  C (k_B a spin)  χ (μB/T a spin)  net moment / saturation  wavevector
2.21   0.855         0.873          0.882          1.18            10.9             0.030                    0.5 0 0
2.94   0.787         0.831          0.850          1.08            13.8             0.040                    0.5 0 0
3.9    0.737         0.769          0.768          1.08            11.7             0.044                    0.5 0 0
5      0.622         0.682          0.726          0.92            13.2             0.053                    0.5 0 0
6.4    0.557         0.537          0.611          1.05            10.2             0.051                    0.5 0 0
8.49   0.460         0.394          0.392          1.23            15.4             0.072                    0.5 0 0
10.5   0.407         0.264          0.209          1.22            12.5             0.074                    0.4 0 0
13.9   0.324         0.185          0.131          0.98            4.13             0.049                    0.3 0 0
18.5   0.279         0.154          0.110          0.80            1.87             0.038                    0.4 0 0.75
22.9   0.264         0.144          0.102          0.62            1.06             0.032                    0.1 0 0.75

Peaks in that Monte Carlo, polymorph S7
spins  peak of m's variance (K)  maximum of smoothed C (K)  its height (k_B a spin)
384    4.73                      8.49                       1.25
1536   6.14                      9.12                       1.27
3200   7.25                      9.79                       1.45
peak of m's variance for 8 sets of couplings drawn from the fit's errors, each cooled through half as many temperatures, 384 spins (K): 9.09, 8.0, 7.66, 12.47, 8.55, 4.25, 4.76, 2.67
their standard deviation (K): 3.14
m at the lowest temperature (0.62 K), from the smallest cell to the largest: 0.961, 0.970, 0.966
the largest cell's strongest wavevector at the 37 temperatures below the peak: 0.5 0 0 at 37
its highest m there: 0.967

The lowest order after its own relaxation in r²SCAN+U+D4, polymorph S7. A supercell has its own k-mesh, so this energy doesn't compare with the primitive cell's
state         atoms  volume (Å³ an atom)  space group  E (eV)         gap (eV)  moments (μB)
lowest order  72     30.276               P-1          -413095.62707  0.002     Sm |m| 5.27 to 5.49

The calculations on polymorph S7 stopped here
The hybrid's relaxation didn't end.

Starting structure, polymorph S8, from a relaxation in r²SCAN+rVV10 that didn't meet its tolerances
atoms  volume (Å³ an atom)
36     29.593

Our DFT code, linear response in r²SCAN+U, polymorph S8, in a first state, with U in = Sm 4.0 eV, cell repeated 1×1×1
Crystal: 36 atoms, lattice volume = 1065.349 Å³
The response gave no U.

Our DFT code, linear response in r²SCAN+U, polymorph S8, in the lowest state of the search below, with U in = Sm 4.0 eV, cell repeated 1×1×1
Crystal: 36 atoms, lattice volume = 1065.349 Å³
The response gave no U.

Mean energy of the shell's filled levels (eV), polymorph S8, and the U at which r²SCAN+U meets HSE06: U in + (HSE06 − at U in) / (at U in + 1 − at U in)
element  measured from                       HSE06   at U in  at U in + 1  U (eV)
Sm       the mean of the filled Br p levels  -0.704  -0.815   -1.312       3.78

U by element, polymorph S8. The U used comes from the state before the last search, as the mean over that element's sites, and the last column is how far it moves when recalculated in that search's lowest state
element  U used (eV)  from                           change (eV)
Sm       4.0          not calculated: a trial value  -0.22

Occupation-matrix control in r²SCAN+U, polymorph S8, Sm with 5 electrons: 26 of 38 starts converged (its two orbital bases give 37 distinct high-spin fillings), and the lowest 10 are listed.
  
start                                           above lowest (eV an ion)  gap (eV)  moments (μB)
↑ z3 x(y2-z2) y(z2-x2) z(x2-y2) xyz, ↓ none     0.0000                    0.00      Sm |m| 5.23 to 5.44
↑ y3 z3 x(y2-z2) y(z2-x2) z(x2-y2) xyz, ↓ none  0.0004                    0.00      Sm |m| 5.23 to 5.44
↑ z3 yz2 xyz x(x2-3y2) y(3x2-y2), ↓ none        0.0013                    0.00      Sm |m| 5.23 to 5.43
↑ y3 z3 x(y2-z2) y(z2-x2) xyz, ↓ none           0.0029                    0.00      Sm |m| 5.23 to 5.44
↑ x3 y3 z3 x(y2-z2) xyz, ↓ none                 0.0035                    0.00      Sm |m| 5.23 to 5.44
↑ z3 yz2 z(x2-y2) xyz x(x2-3y2), ↓ none         0.0037                    0.00      Sm |m| 5.23 to 5.43
↑ x3 z3 y(z2-x2) z(x2-y2) xyz, ↓ none           0.0042                    0.00      Sm |m| 5.23 to 5.44
↑ y3 z3 x(y2-z2) z(x2-y2) xyz, ↓ none           0.0053                    0.00      Sm |m| 5.23 to 5.44
↑ xz2 yz2 z(x2-y2) xyz y(3x2-y2), ↓ none        0.0064                    0.00      Sm |m| 5.23 to 5.44
↑ x3 y3 z3 z(x2-y2) xyz, ↓ none                 0.0079                    0.00      Sm |m| 5.23 to 5.43

The routes to the ground state at that U, polymorph S8. Each is named for its start, which the run is free to leave. The fillings tried have the nominal charge's count of electrons, or one within an electron of it. Where none of them beat the state that the search began with, an element's lowest filling is that state's
route                          E (eV)         gap (eV)  moments (μB)
lowest of all                  -206543.27131  0.0       Sm +5.29,+5.25,+5.29,+5.23,+5.44,+5.32,+5.42,+5.33
each element's lowest filling  -206543.27131  0.0       Sm +5.29,+5.25,+5.29,+5.23,+5.44,+5.32,+5.42,+5.33
Our code's search              -206535.25047  0.0       Sm -0.88,-3.02,+5.40,+5.33,-3.25,-5.35,+1.56,-5.36
U-ramping                      not converged            none

Unlike fillings after relaxation of the cell and atoms in r²SCAN+U+D4, polymorph S8. The spin orders are calculated on filling 1
state      atoms  volume (Å³ an atom)  space group  E (eV)         gap (eV)  moments (μB)
filling 1  36     29.679               P1           -206547.22578  0.0       Sm +5.27,+5.23,+5.28,+5.20,+5.44,+5.33,+5.45,+5.33
filling 2  36     29.664               P1           -206547.20873  0.0       Sm +5.27,+5.24,+5.26,+5.20,+5.45,+5.32,+5.45,+5.32
filling 3  36     29.962               P1           -206542.50874  0.006     Sm +5.34,+5.26,+5.32,+5.25,+5.55,+1.00,+1.00,+5.56

The same in HSE06+D4, polymorph S8
state      E (eV)         gap (eV)  moments (μB)
filling 1  -206221.58513  0.0       Sm +5.27,+5.19,+5.27,+5.17,+5.43,+5.30,+5.45,+5.31

The primitive cell to which the supercells and wavevectors below refer, and its spins, polymorph S8
a =   6.8135  -0.0170  -0.0193  (Å; length 6.814)
b =   2.5175   7.9116  -0.0025  (Å; length 8.302)
c =   2.0471   1.6100  19.8002  (Å; length 19.971)
element  fractional position   moment (μB)
Sm       0.1423 0.5030 0.5999  +5.28
Sm       0.2388 0.2879 0.3733  +5.23
Sm       0.2426 0.7853 0.3705  +5.28
Sm       0.1636 0.9990 0.5913  +5.20
Sm       0.2467 0.0905 0.1427  +5.44
Sm       0.1095 0.6904 0.8299  +5.33
Sm       0.2526 0.5991 0.1405  +5.45
Sm       0.1000 0.2137 0.8255  +5.33

Collinear spin orders in r²SCAN+U, polymorph S8, with the occupation matrices held (which in tests changed such energies by up to about a third): the lowest 14 of 31, each against parallel spins in its own supercell (rows of the matrix on the primitive cell)
supercell    spins             above parallel (meV a primitive cell)  gap (eV)
101/010/002  dddddddduuuuuuuu  0.342                                  0.01
100/010/002  uuuuududdddddddd  3.118                                  0.00
101/010/002  ddddududdddddddd  3.379                                  0.00
101/010/002  ddddududuuuududu  6.351                                  0.00
100/010/001  uuuududu          6.595                                  0.00
100/010/001  uddddddu          8.533                                  0.00
100/010/001  uddduudu          9.547                                  0.00
100/010/001  uuududud          10.113                                 0.00
100/011/002  udududuududududd  11.001                                 0.00
101/010/002  dddduuuuuuuudddd  11.301                                 0.00
100/010/001  ududuuuu          11.610                                 0.00
100/010/001  uuuudduu          13.513                                 0.00
101/011/002  dudddduduuduuudu  14.330                                 0.00
101/011/002  dduududduudduduu  14.592                                 0.00

The order that is called the lowest from here on, polymorph S8
uuuuuuuu in 100/010/001

Heisenberg fit, E = −Σ J s·s′ over pairs of unit spins within 7.0 Å, polymorph S8: 31 orders, rms energy 16.887 meV, rms miss of an order that is left out 3.533 meV
pair   distance (Å)  pairs a cell  J (meV)         error (meV)
Sm–Sm  3.99–4.07     2             1.279           0.339
Sm–Sm  4.13–4.23     5             0.644           0.145
Sm–Sm  4.32–4.32     1             1.734           0.506
Sm–Sm  4.80–4.90     3             1.345           0.204
Sm–Sm  4.95–5.04     6             0.646           0.135
Sm–Sm  5.08–5.12     2             0.518           0.279
Sm–Sm  5.20–5.20     1             0.196           0.387
Sm–Sm  6.31–6.31     1             not determined
Sm–Sm  6.44–6.44     1             not determined
Sm–Sm  6.71–6.80     3             not determined
Sm–Sm  6.81–6.86     11            0.030           0.050
Sm–Sm  6.95–6.95     2             not determined

Our DFT code, HSE06, polymorph S8, the lowest order, run in supercell 101/010/002
Crystal: 72 atoms, lattice volume = 2136.907 Å³
Magnetization: 85.0000 μB (438.5000 up, 353.5000 down)
Absolute magnetization: 88.2228 μB (∫|ρ↑−ρ↓|, with the PAW one-centre terms)
E sigma→0 (E₀):  -412422.960691 eV

Our DFT code, HSE06, polymorph S8, a rival (dddddddduuuuuuuu in 101/010/002), run in supercell 101/010/002
Crystal: 72 atoms, lattice volume = 2136.907 Å³
Magnetization: 0.0000 μB (396.0000 up, 396.0000 down)
Absolute magnetization: 87.8700 μB (∫|ρ↑−ρ↓|, with the PAW one-centre terms)
E sigma→0 (E₀):  -412422.980191 eV


Classical Monte Carlo on the fitted couplings, without anisotropy, polymorph S8. Those that aren't determined keep the damped fit's own values. The order parameter m is the root of the spins' share in their strongest wavevector, and the other columns are the largest cell's. χ is from the net moment's mean square with nothing subtracted, so in a cell with a net moment it grows with the cell
T (K)  m, 384 spins  m, 768 spins  m, 3840 spins  C (k_B a spin)  χ (μB/T a spin)  net moment / saturation  wavevector
1.72   0.861         0.872         0.873          1.08            1.08e+04         0.873                    0 0 0
2.12   0.837         0.839         0.844          1.16            8.14e+03         0.844                    0 0 0
2.82   0.749         0.763         0.775          1.12            5.18e+03         0.775                    0 0 0
3.74   0.643         0.673         0.699          1.13            3.17e+03         0.699                    0 0 0
4.96   0.516         0.538         0.526          1.21            1.36e+03         0.525                    0 0 0
6.14   0.461         0.431         0.277          1.14            121              0.166                    0.083 0 0
8.15   0.396         0.325         0.177          1.26            21.8             0.080                    0.083 0 0
10.1   0.342         0.253         0.133          1.16            10.7             0.061                    0.083 0 0
13.4   0.280         0.210         0.104          0.80            2.91             0.037                    0.083 0 0.75
17.7   0.257         0.190         0.092          0.46            1.34             0.029                    0.25 0 0

Peaks in that Monte Carlo, polymorph S8
spins  peak of m's variance (K)  maximum of smoothed C (K)  its height (k_B a spin)
384    3.9                       8.74                       1.35
768    5.31                      7.59                       1.39
3840   5.71                      7.59                       1.42
peak of m's variance for 8 sets of couplings drawn from the fit's errors, each cooled through half as many temperatures, 384 spins (K): 8.39, 5.56, 5.12, 6.44, 8.17, 5.11, 7.44, 4.78
their standard deviation (K): 1.45
m at the lowest temperature (0.389 K), from the smallest cell to the largest: 0.972, 0.972, 0.974
the largest cell's strongest wavevector at the 40 temperatures below the peak: 0 0 0 at 40
its highest m there: 0.974

The lowest order after its own relaxation in r²SCAN+U+D4, polymorph S8
state         atoms  volume (Å³ an atom)  space group  E (eV)         gap (eV)  moments (μB)
lowest order  36     29.679               P1           -206547.22578  0.0       Sm +5.27,+5.23,+5.28,+5.20,+5.44,+5.33,+5.45,+5.33

On the last structure of an unfinished relaxation in HSE06+D4, polymorph S8 (36 atoms, P1, 28.825 Å³ an atom). The gaps are between the points of a coarse k-mesh, and so are upper limits
method and order        E (eV)         gap (eV)  net moment (μB)  moments (μB)
HSE06+D4, lowest order  -206221.70042  0.056     42.0             Sm +5.27,+5.16,+5.27,+5.13,+5.37,+5.26,+5.42,+5.26
that relaxation stopped short, so this isn't the hybrid's own structure

The lowest order's own cell after that relaxation, and its moments over 0.3 μB, polymorph S8
a =   6.7539  -0.0005  -0.0201  (Å; length 6.754)
b =   2.5145   7.8530   0.0014  (Å; length 8.246)
c =   2.0303   1.6124  19.5600  (Å; length 19.731)
element  fractional position   moment (μB)
Sm       0.1432 0.5020 0.6006  +5.27
Sm       0.2391 0.2874 0.3730  +5.16
Sm       0.2414 0.7856 0.3705  +5.27
Sm       0.1640 0.9985 0.5914  +5.13
Sm       0.2542 0.0890 0.1413  +5.37
Sm       0.1068 0.6904 0.8314  +5.26
Sm       0.2535 0.5989 0.1404  +5.42
Sm       0.1009 0.2125 0.8277  +5.26
